# The study of a defect in HSE06 for F1-1: Na3Hg2HN6O19

Its self-consistent runs, the preliminary ones and those for corrections included. Energies and band edges depend on the cutoff and k-points, and different programs and functionals share no zero. A gap that is reported also takes in k-points off these meshes
| Program | Functional | Cutoff (eV) | Cell | Å³/atom | k-points | Energy (eV) | Band edges on its mesh (eV) | Pressure (GPa) | Largest force (eV/Å) |
| --- | --- | --- | --- | --- | --- | --- | --- | --- | --- |
| Our DFT code | r2scan+rvv10 | 500 | Na6Hg4N12H2O38 | 12.059 | 8 | −90413.03148 | 3.0207 6.0335 | 0.077 | 0.0655 |
| Our DFT code | r2scan+rvv10 | 500 | Na6Hg4N12H2O38 | 12.105 | 8 | −90413.03467 | 2.9877 5.9978 | −0.001 | 0.0061 |
| Our DFT code | r2scan+rvv10 | 500 | Na6Hg4N12H2O38 | 12.105 | 22 | −90413.03474 | 2.9932 5.9978 | −0.001 | 0.0061 |
| Our DFT code | r2scan (the frozen core as stored) | 500 | Na6Hg4N12H2O38 | 12.105 | 8 | −90442.22772 | 2.9933 6.0263 | 0.839 | 0.0817 |
| Our DFT code | r2scan (the frozen core as stored) | 500 | Na6Hg4N12H2O38 | 12.105 | 22 | −90442.22779 | 2.9987 6.0263 | 0.839 | 0.0817 |
| Our DFT code | r2scan (the frozen core as stored) | 500 | Na6Hg4N12H2O38 | 12.105 | 22 | −90442.22779 | 2.9987 6.0263 |  |  |
| Our DFT code | hse06 (the frozen core as stored) | 500 | Na6Hg4N12H2O38 | 12.105 | 4 | −90319.36185 | 2.0560 6.4898 |  |  |
| Our DFT code | r2scan (the frozen core as stored) | 500 | Na6Hg4N12H2O38 | 12.105 | 12 | −90442.22774 | 2.9958 6.0263 | 0.839 | 0.0817 |
| VASP | r2scan | 420 | Na6Hg4N12H2O38 | 12.105 | 12 | −603.39385 |  | −0.624 | 0.7388 |
| VASP | r2scan+rvv10 | 420 | Na6Hg4N12H2O38 | 12.105 | 12 | −591.37895 |  | −1.480 | 0.7997 |
| Our DFT code | r2scan | 500 | Na6Hg4N12H2O38 | 12.105 | 8 | −90442.21255 | 2.9954 6.0295 | 0.881 | 0.0697 |
| Our DFT code | r2scan | 500 | Na6Hg4N12H2O38 | 12.105 | 22 | −90442.21261 | 3.0008 6.0295 | 0.881 | 0.0697 |
| Our DFT code | r2scan | 500 | Na6Hg4N12H2O38 | 12.105 | 8 | −90442.21255 | 2.9954 6.0295 |  |  |
| Our DFT code | r2scan | 500 | Na6Hg4N12H2O38 | 12.105 | 10 | −90442.21254 | 2.9954 6.0295 |  |  |

Its other runs
| Program | Run | Functional | Cutoff or basis | Atoms | k-mesh | Charge | Energy (eV) | Levels round the gap (eV) |
| --- | --- | --- | --- | --- | --- | --- | --- | --- |
| VASP | supercell | pbesol | 420 eV | 124 | one point |  | −725.83590 | −0.016 −0.007 2.590 2.600 |
| VASP | supercell | pbesol | 420 eV | 124 | one point | +1 | −722.65654 | 0.072 0.100 2.489 2.595 |
| VASP | supercell | pbesol | 420 eV | 124 | one point | +1 | −722.42284 | 0.091 0.117 2.287 2.622 |
| VASP | supercell | pbesol | 420 eV | 124 | one point | +1 | −722.55197 | 0.075 0.089 2.285 2.571 |
| VASP | supercell | pbesol | 420 eV | 124 | one point | -1 | −719.43421 | 0.257 0.512 2.565 2.610 |
| VASP | supercell | pbesol | 420 eV | 124 | one point | -1 | −719.43303 | 0.269 0.511 2.562 2.604 |
| VASP | supercell | pbesol | 420 eV | 124 | one point | -1 | −719.43429 | 0.267 0.520 2.562 2.603 |
| VASP | supercell | pbesol | 420 eV | 124 | one point | -1 | −719.42811 | 0.263 0.507 2.567 2.606 |
| VASP | supercell | pbesol | 420 eV | 124 | one point | -1 | −718.44033 | 0.654 1.241 2.488 2.538 |
| VASP | supercell | pbesol | 420 eV | 124 | one point | +1 | −722.65433 | 0.063 0.117 2.486 2.581 |
| VASP | supercell | pbesol | 420 eV | 124 | one point |  | −720.37869 | 0.036 1.894 2.579 2.613; 0.009 0.039 2.193 2.590 |
| VASP | supercell | pbesol | 420 eV | 124 | one point |  | −720.27403 | 0.024 1.030 2.526 2.601; −0.005 0.025 1.279 2.557 |
| VASP | supercell | pbesol | 420 eV | 124 | one point |  | −720.38123 | 0.051 1.857 2.583 2.620; 0.004 0.054 2.167 2.593 |
| VASP | supercell | r2scan+rvv10 | 420 eV | 124 | one point |  | −1182.88181 | −0.536 −0.535 2.486 2.504 |
| VASP | supercell | r2scan+rvv10 | 420 eV | 124 | one point | +1 | −1226.02708 | −0.439 −0.393 2.396 2.492 |
| VASP | supercell | r2scan+rvv10 | 420 eV | 124 | one point | -1 | −1223.22754 | −0.253 0.195 2.466 2.516 |
| VASP | supercell | r2scan+rvv10 | 420 eV | 124 | one point |  | −1224.00212 | −0.448 1.447 2.490 2.526; −0.478 −0.446 2.105 2.499 |
